# Phonons of F1-1 in DFT: Si3Sn2Se9O

Calculated with VASP (r²SCAN+rVV10) and phonopy.

## The displacements

| Run | Atom | Displacement (Å) | Energy above the undisplaced cell (meV) | Restoring force over displacement (eV/Å²) | Electronic steps |
| --- | --- | --- | --- | --- | --- |
| 1 | O 1 | 0.0200 −0.0000 0.0000 | 4.66 | 23.474 | 13 |
| 2 | O 1 | −0.0028 0.0198 −0.0001 | 5.72 | 28.671 | 13 |
| 3 | O 1 | −0.0006 −0.0081 0.0183 | 2.24 | 11.527 | 15 |
| 4 | O 3 | 0.0200 −0.0000 0.0000 | 6.29 | 31.210 | 13 |
| 5 | O 3 | −0.0028 0.0198 −0.0001 | 4.60 | 23.159 | 13 |
| 6 | O 3 | −0.0006 −0.0081 0.0183 | 2.47 | 11.734 | 11 |
| 7 | O 5 | 0.0200 −0.0000 0.0000 | 6.33 | 31.427 | 13 |
| 8 | O 5 | −0.0028 0.0198 −0.0001 | 2.86 | 14.464 | 12 |
| 9 | O 5 | −0.0006 −0.0081 0.0183 | 2.13 | 11.471 | 13 |
| 10 | Si 7 | 0.0200 −0.0000 0.0000 | 4.39 | 21.882 | 13 |
| 11 | Si 7 | −0.0028 0.0198 −0.0001 | 5.68 | 28.699 | 10 |
| 12 | Si 7 | −0.0006 −0.0081 0.0183 | 3.85 | 18.791 | 13 |
| 13 | Si 9 | 0.0200 −0.0000 0.0000 | 2.46 | 12.412 | 13 |
| 14 | Si 9 | −0.0028 0.0198 −0.0001 | 3.48 | 16.708 | 13 |
| 15 | Si 9 | −0.0006 −0.0081 0.0183 | 3.37 | 16.898 | 12 |
| 16 | Si 11 | 0.0200 −0.0000 0.0000 | 2.50 | 12.514 | 13 |
| 17 | Si 11 | −0.0028 0.0198 −0.0001 | 3.36 | 17.054 | 13 |
| 18 | Si 11 | −0.0006 −0.0081 0.0183 | 3.46 | 17.297 | 13 |
| 19 | Si 13 | 0.0200 −0.0000 0.0000 | 6.93 | 34.381 | 12 |
| 20 | Si 13 | −0.0028 0.0198 −0.0001 | 6.05 | 30.292 | 12 |
| 21 | Si 13 | −0.0006 −0.0081 0.0183 | 4.11 | 20.542 | 13 |
| 22 | Si 15 | 0.0200 −0.0000 0.0000 | 7.46 | 37.690 | 13 |
| 23 | Si 15 | −0.0028 0.0198 −0.0001 | 5.64 | 27.671 | 13 |
| 24 | Si 15 | −0.0006 −0.0081 0.0183 | 4.64 | 23.070 | 13 |
| 25 | Si 17 | 0.0200 −0.0000 0.0000 | 4.44 | 22.107 | 15 |
| 26 | Si 17 | −0.0028 0.0198 −0.0001 | 4.42 | 22.210 | 13 |
| 27 | Si 17 | −0.0006 −0.0081 0.0183 | 4.25 | 20.938 | 13 |
| 28 | Si 19 | 0.0200 −0.0000 0.0000 | 2.49 | 12.505 | 13 |
| 29 | Si 19 | −0.0028 0.0198 −0.0001 | 3.45 | 16.901 | 13 |
| 30 | Si 19 | −0.0006 −0.0081 0.0183 | 3.46 | 17.156 | 13 |
| 31 | Si 21 | 0.0200 −0.0000 0.0000 | 2.58 | 12.982 | 13 |
| 32 | Si 21 | −0.0028 0.0198 −0.0001 | 3.33 | 17.235 | 11 |
| 33 | Si 21 | −0.0006 −0.0081 0.0183 | 3.31 | 16.586 | 13 |
| 34 | Si 23 | 0.0200 −0.0000 0.0000 | 2.49 | 12.316 | 12 |
| 35 | Si 23 | −0.0028 0.0198 −0.0001 | 3.38 | 16.907 | 13 |
| 36 | Si 23 | −0.0006 −0.0081 0.0183 | 3.56 | 17.333 | 16 |
| 37 | Se 25 | 0.0200 −0.0000 0.0000 | 0.90 | 4.691 | 12 |
| 38 | Se 25 | −0.0028 0.0198 −0.0001 | 1.63 | 8.190 | 13 |
| 39 | Se 25 | −0.0006 −0.0081 0.0183 | 2.44 | 12.150 | 12 |
| 40 | Se 27 | 0.0200 −0.0000 0.0000 | 1.23 | 6.352 | 15 |
| 41 | Se 27 | −0.0028 0.0198 −0.0001 | 1.81 | 9.235 | 13 |
| 42 | Se 27 | −0.0006 −0.0081 0.0183 | 2.29 | 11.981 | 13 |
| 43 | Se 29 | 0.0200 −0.0000 0.0000 | 1.42 | 6.656 | 13 |
| 44 | Se 29 | −0.0028 0.0198 −0.0001 | 1.51 | 7.444 | 13 |
| 45 | Se 29 | −0.0006 −0.0081 0.0183 | 2.43 | 12.192 | 13 |
| 46 | Se 31 | 0.0200 −0.0000 0.0000 | 1.12 | 5.474 | 13 |
| 47 | Se 31 | −0.0028 0.0198 −0.0001 | 2.19 | 10.990 | 15 |
| 48 | Se 31 | −0.0006 −0.0081 0.0183 | 2.58 | 12.491 | 12 |
| 49 | Se 33 | 0.0200 −0.0000 0.0000 | 1.35 | 7.887 | 13 |
| 50 | Se 33 | −0.0028 0.0198 −0.0001 | 2.33 | 10.776 | 15 |
| 51 | Se 33 | −0.0006 −0.0081 0.0183 | 1.96 | 10.152 | 13 |
| 52 | Se 35 | 0.0200 −0.0000 0.0000 | 1.23 | 5.527 | 13 |
| 53 | Se 35 | −0.0028 0.0198 −0.0001 | 1.61 | 8.090 | 12 |
| 54 | Se 35 | −0.0006 −0.0081 0.0183 | 1.69 | 8.162 | 13 |
| 55 | Se 37 | 0.0200 −0.0000 0.0000 | 1.36 | 5.773 | 10 |
| 56 | Se 37 | −0.0028 0.0198 −0.0001 | 1.78 | 8.217 | 13 |
| 57 | Se 37 | −0.0006 −0.0081 0.0183 | 1.96 | 10.724 | 13 |
| 58 | Se 39 | 0.0200 −0.0000 0.0000 | 1.19 | 5.596 | 12 |
| 59 | Se 39 | −0.0028 0.0198 −0.0001 | 1.32 | 5.877 | 15 |
| 60 | Se 39 | −0.0006 −0.0081 0.0183 | 2.17 | 11.087 | 12 |
| 61 | Se 41 | 0.0200 −0.0000 0.0000 | 1.03 | 5.146 | 13 |
| 62 | Se 41 | −0.0028 0.0198 −0.0001 | 1.93 | 9.870 | 13 |
| 63 | Se 41 | −0.0006 −0.0081 0.0183 | 2.23 | 11.598 | 13 |
| 64 | Se 43 | 0.0200 −0.0000 0.0000 | 1.62 | 8.427 | 13 |
| 65 | Se 43 | −0.0028 0.0198 −0.0001 | 1.77 | 9.114 | 13 |
| 66 | Se 43 | −0.0006 −0.0081 0.0183 | 2.20 | 10.712 | 13 |
| 67 | Se 45 | 0.0200 −0.0000 0.0000 | 1.15 | 5.468 | 13 |
| 68 | Se 45 | −0.0028 0.0198 −0.0001 | 1.88 | 9.269 | 12 |
| 69 | Se 45 | −0.0006 −0.0081 0.0183 | 2.05 | 11.075 | 13 |
| 70 | Se 47 | 0.0200 −0.0000 0.0000 | 0.97 | 5.385 | 13 |
| 71 | Se 47 | −0.0028 0.0198 −0.0001 | 1.18 | 5.512 | 12 |
| 72 | Se 47 | −0.0006 −0.0081 0.0183 | 2.30 | 11.989 | 15 |
| 73 | Se 49 | 0.0200 −0.0000 0.0000 | 0.87 | 4.429 | 13 |
| 74 | Se 49 | −0.0028 0.0198 −0.0001 | 1.82 | 7.975 | 14 |
| 75 | Se 49 | −0.0006 −0.0081 0.0183 | 1.95 | 9.572 | 13 |
| 76 | Se 51 | 0.0200 −0.0000 0.0000 | 1.29 | 5.358 | 14 |
| 77 | Se 51 | −0.0028 0.0198 −0.0001 | 1.72 | 8.634 | 13 |
| 78 | Se 51 | −0.0006 −0.0081 0.0183 | 1.31 | 7.935 | 13 |
| 79 | Se 53 | 0.0200 −0.0000 0.0000 | 1.03 | 5.974 | 12 |
| 80 | Se 53 | −0.0028 0.0198 −0.0001 | 1.58 | 8.075 | 13 |
| 81 | Se 53 | −0.0006 −0.0081 0.0183 | 1.93 | 7.686 | 14 |
| 82 | Se 55 | 0.0200 −0.0000 0.0000 | 0.98 | 5.655 | 13 |
| 83 | Se 55 | −0.0028 0.0198 −0.0001 | 1.84 | 9.789 | 13 |
| 84 | Se 55 | −0.0006 −0.0081 0.0183 | 2.21 | 11.061 | 14 |
| 85 | Se 57 | 0.0200 −0.0000 0.0000 | 1.23 | 6.012 | 14 |
| 86 | Se 57 | −0.0028 0.0198 −0.0001 | 1.31 | 6.195 | 13 |
| 87 | Se 57 | −0.0006 −0.0081 0.0183 | 2.13 | 10.899 | 13 |
| 88 | Se 59 | 0.0200 −0.0000 0.0000 | 1.82 | 8.589 | 13 |
| 89 | Se 59 | −0.0028 0.0198 −0.0001 | 1.75 | 9.316 | 13 |
| 90 | Se 59 | −0.0006 −0.0081 0.0183 | 2.11 | 10.347 | 12 |
| 91 | Se 61 | 0.0200 −0.0000 0.0000 | 2.01 | 10.006 | 13 |
| 92 | Se 61 | −0.0028 0.0198 −0.0001 | 1.36 | 6.891 | 13 |
| 93 | Se 61 | −0.0006 −0.0081 0.0183 | 2.63 | 13.034 | 13 |
| 94 | Se 63 | 0.0200 −0.0000 0.0000 | 0.97 | 5.741 | 10 |
| 95 | Se 63 | −0.0028 0.0198 −0.0001 | 1.18 | 6.620 | 13 |
| 96 | Se 63 | −0.0006 −0.0081 0.0183 | 2.31 | 10.890 | 14 |
| 97 | Se 65 | 0.0200 −0.0000 0.0000 | 1.54 | 8.081 | 13 |
| 98 | Se 65 | −0.0028 0.0198 −0.0001 | 2.01 | 9.984 | 13 |
| 99 | Se 65 | −0.0006 −0.0081 0.0183 | 2.26 | 11.495 | 13 |
| 100 | Se 67 | 0.0200 −0.0000 0.0000 | 0.91 | 4.348 | 12 |
| 101 | Se 67 | −0.0028 0.0198 −0.0001 | 1.23 | 5.885 | 13 |
| 102 | Se 67 | −0.0006 −0.0081 0.0183 | 1.84 | 9.565 | 14 |
| 103 | Se 69 | 0.0200 −0.0000 0.0000 | 1.55 | 7.494 | 15 |
| 104 | Se 69 | −0.0028 0.0198 −0.0001 | 1.93 | 9.470 | 12 |
| 105 | Se 69 | −0.0006 −0.0081 0.0183 | 2.35 | 11.648 | 15 |
| 106 | Se 71 | 0.0200 −0.0000 0.0000 | 1.01 | 5.062 | 11 |
| 107 | Se 71 | −0.0028 0.0198 −0.0001 | 1.62 | 8.170 | 13 |
| 108 | Se 71 | −0.0006 −0.0081 0.0183 | 1.46 | 8.125 | 13 |
| 109 | Se 73 | 0.0200 −0.0000 0.0000 | 1.70 | 8.379 | 13 |
| 110 | Se 73 | −0.0028 0.0198 −0.0001 | 1.98 | 10.482 | 12 |
| 111 | Se 73 | −0.0006 −0.0081 0.0183 | 2.13 | 10.103 | 15 |
| 112 | Se 75 | 0.0200 −0.0000 0.0000 | 1.11 | 5.484 | 13 |
| 113 | Se 75 | −0.0028 0.0198 −0.0001 | 1.89 | 9.148 | 13 |
| 114 | Se 75 | −0.0006 −0.0081 0.0183 | 2.30 | 11.743 | 15 |
| 115 | Se 77 | 0.0200 −0.0000 0.0000 | 1.04 | 5.586 | 13 |
| 116 | Se 77 | −0.0028 0.0198 −0.0001 | 1.20 | 6.703 | 11 |
| 117 | Se 77 | −0.0006 −0.0081 0.0183 | 2.32 | 11.336 | 13 |
| 118 | Sn 79 | 0.0200 −0.0000 0.0000 | 1.53 | 8.230 | 14 |
| 119 | Sn 79 | −0.0028 0.0198 −0.0001 | 3.08 | 15.792 | 13 |
| 120 | Sn 79 | −0.0006 −0.0081 0.0183 | 2.61 | 13.178 | 13 |
| 121 | Sn 81 | 0.0200 −0.0000 0.0000 | 1.76 | 9.407 | 13 |
| 122 | Sn 81 | −0.0028 0.0198 −0.0001 | 2.63 | 13.677 | 10 |
| 123 | Sn 81 | −0.0006 −0.0081 0.0183 | 2.52 | 12.070 | 14 |
| 124 | Sn 83 | 0.0200 −0.0000 0.0000 | 1.70 | 9.043 | 13 |
| 125 | Sn 83 | −0.0028 0.0198 −0.0001 | 2.80 | 14.546 | 13 |
| 126 | Sn 83 | −0.0006 −0.0081 0.0183 | 2.61 | 12.536 | 13 |
| 127 | Sn 85 | 0.0200 −0.0000 0.0000 | 1.72 | 8.573 | 13 |
| 128 | Sn 85 | −0.0028 0.0198 −0.0001 | 2.84 | 14.505 | 14 |
| 129 | Sn 85 | −0.0006 −0.0081 0.0183 | 2.46 | 12.897 | 13 |
| 130 | Sn 87 | 0.0200 −0.0000 0.0000 | 1.92 | 9.467 | 12 |
| 131 | Sn 87 | −0.0028 0.0198 −0.0001 | 2.68 | 13.546 | 15 |
| 132 | Sn 87 | −0.0006 −0.0081 0.0183 | 2.33 | 12.098 | 10 |
| 133 | Sn 89 | 0.0200 −0.0000 0.0000 | 1.86 | 8.947 | 13 |
| 134 | Sn 89 | −0.0028 0.0198 −0.0001 | 2.69 | 13.630 | 13 |
| 135 | Sn 89 | −0.0006 −0.0081 0.0183 | 2.76 | 13.790 | 12 |
| 136 | O 1 | −0.0200 0.0000 −0.0000 | 4.68 | 23.306 | 13 |
| 137 | O 1 | 0.0028 −0.0198 0.0001 | 5.42 | 27.036 | 13 |
| 138 | O 1 | 0.0006 0.0081 −0.0183 | 2.33 | 11.293 | 14 |
| 139 | O 3 | −0.0200 0.0000 −0.0000 | 6.23 | 31.431 | 13 |
| 140 | O 3 | 0.0028 −0.0198 0.0001 | 4.91 | 24.432 | 12 |
| 141 | O 3 | 0.0006 0.0081 −0.0183 | 2.24 | 11.915 | 14 |
| 142 | O 5 | −0.0200 0.0000 −0.0000 | 6.22 | 31.432 | 13 |
| 143 | O 5 | 0.0028 −0.0198 0.0001 | 2.83 | 13.972 | 13 |
| 144 | O 5 | 0.0006 0.0081 −0.0183 | 2.42 | 11.304 | 12 |
| 145 | Si 7 | −0.0200 0.0000 −0.0000 | 4.28 | 21.481 | 14 |
| 146 | Si 7 | 0.0028 −0.0198 0.0001 | 6.09 | 30.197 | 12 |
| 147 | Si 7 | 0.0006 0.0081 −0.0183 | 3.67 | 18.816 | 14 |
| 148 | Si 9 | −0.0200 0.0000 −0.0000 | 2.49 | 12.403 | 13 |
| 149 | Si 9 | 0.0028 −0.0198 0.0001 | 3.19 | 16.658 | 14 |
| 150 | Si 9 | 0.0006 0.0081 −0.0183 | 3.39 | 16.951 | 15 |
| 151 | Si 11 | −0.0200 0.0000 −0.0000 | 2.50 | 12.523 | 13 |
| 152 | Si 11 | 0.0028 −0.0198 0.0001 | 3.47 | 17.234 | 10 |
| 153 | Si 11 | 0.0006 0.0081 −0.0183 | 3.44 | 17.302 | 10 |
| 154 | Si 13 | −0.0200 0.0000 −0.0000 | 6.80 | 34.319 | 12 |
| 155 | Si 13 | 0.0028 −0.0198 0.0001 | 5.89 | 29.428 | 15 |
| 156 | Si 13 | 0.0006 0.0081 −0.0183 | 4.09 | 20.541 | 13 |
| 157 | Si 15 | −0.0200 0.0000 −0.0000 | 7.60 | 37.674 | 13 |
| 158 | Si 15 | 0.0028 −0.0198 0.0001 | 5.37 | 27.434 | 12 |
| 159 | Si 15 | 0.0006 0.0081 −0.0183 | 4.59 | 23.069 | 14 |
| 160 | Si 17 | −0.0200 0.0000 −0.0000 | 4.50 | 22.619 | 12 |
| 161 | Si 17 | 0.0028 −0.0198 0.0001 | 4.45 | 22.162 | 12 |
| 162 | Si 17 | 0.0006 0.0081 −0.0183 | 4.12 | 20.929 | 14 |
| 163 | Si 19 | −0.0200 0.0000 −0.0000 | 2.50 | 12.495 | 13 |
| 164 | Si 19 | 0.0028 −0.0198 0.0001 | 3.27 | 16.729 | 13 |
| 165 | Si 19 | 0.0006 0.0081 −0.0183 | 3.39 | 17.147 | 13 |
| 166 | Si 21 | −0.0200 0.0000 −0.0000 | 2.60 | 12.969 | 13 |
| 167 | Si 21 | 0.0028 −0.0198 0.0001 | 3.47 | 16.917 | 13 |
| 168 | Si 21 | 0.0006 0.0081 −0.0183 | 3.32 | 16.612 | 13 |
| 169 | Si 23 | −0.0200 0.0000 −0.0000 | 2.43 | 12.322 | 13 |
| 170 | Si 23 | 0.0028 −0.0198 0.0001 | 3.43 | 17.226 | 13 |
| 171 | Si 23 | 0.0006 0.0081 −0.0183 | 3.36 | 17.356 | 13 |
| 172 | Se 25 | −0.0200 0.0000 −0.0000 | 0.95 | 4.651 | 12 |
| 173 | Se 25 | 0.0028 −0.0198 0.0001 | 1.71 | 8.547 | 14 |
| 174 | Se 25 | 0.0006 0.0081 −0.0183 | 2.33 | 11.694 | 13 |
| 175 | Se 27 | −0.0200 0.0000 −0.0000 | 1.31 | 6.398 | 13 |
| 176 | Se 27 | 0.0028 −0.0198 0.0001 | 1.78 | 8.784 | 13 |
| 177 | Se 27 | 0.0006 0.0081 −0.0183 | 2.57 | 12.393 | 12 |
| 178 | Se 29 | −0.0200 0.0000 −0.0000 | 1.23 | 6.657 | 13 |
| 179 | Se 29 | 0.0028 −0.0198 0.0001 | 1.41 | 7.180 | 14 |
| 180 | Se 29 | 0.0006 0.0081 −0.0183 | 2.51 | 12.521 | 14 |
| 181 | Se 31 | −0.0200 0.0000 −0.0000 | 1.08 | 5.535 | 13 |
| 182 | Se 31 | 0.0028 −0.0198 0.0001 | 2.33 | 11.646 | 14 |
| 183 | Se 31 | 0.0006 0.0081 −0.0183 | 2.30 | 12.043 | 10 |
| 184 | Se 33 | −0.0200 0.0000 −0.0000 | 1.80 | 7.902 | 13 |
| 185 | Se 33 | 0.0028 −0.0198 0.0001 | 1.86 | 10.174 | 13 |
| 186 | Se 33 | 0.0006 0.0081 −0.0183 | 2.13 | 10.375 | 13 |
| 187 | Se 35 | −0.0200 0.0000 −0.0000 | 0.97 | 5.519 | 13 |
| 188 | Se 35 | 0.0028 −0.0198 0.0001 | 1.71 | 8.590 | 13 |
| 189 | Se 35 | 0.0006 0.0081 −0.0183 | 1.53 | 8.002 | 13 |
| 190 | Se 37 | −0.0200 0.0000 −0.0000 | 0.93 | 5.797 | 14 |
| 191 | Se 37 | 0.0028 −0.0198 0.0001 | 1.43 | 7.868 | 13 |
| 192 | Se 37 | 0.0006 0.0081 −0.0183 | 2.38 | 11.017 | 14 |
| 193 | Se 39 | −0.0200 0.0000 −0.0000 | 1.04 | 5.614 | 13 |
| 194 | Se 39 | 0.0028 −0.0198 0.0001 | 1.07 | 6.077 | 15 |
| 195 | Se 39 | 0.0006 0.0081 −0.0183 | 2.19 | 10.768 | 15 |
| 196 | Se 41 | −0.0200 0.0000 −0.0000 | 1.03 | 5.187 | 12 |
| 197 | Se 41 | 0.0028 −0.0198 0.0001 | 1.92 | 9.471 | 13 |
| 198 | Se 41 | 0.0006 0.0081 −0.0183 | 2.49 | 12.004 | 13 |
| 199 | Se 43 | −0.0200 0.0000 −0.0000 | 1.74 | 8.467 | 13 |
| 200 | Se 43 | 0.0028 −0.0198 0.0001 | 1.93 | 9.414 | 13 |
| 201 | Se 43 | 0.0006 0.0081 −0.0183 | 2.03 | 10.490 | 13 |
| 202 | Se 45 | −0.0200 0.0000 −0.0000 | 1.03 | 5.466 | 13 |
| 203 | Se 45 | 0.0028 −0.0198 0.0001 | 1.91 | 9.757 | 12 |
| 204 | Se 45 | 0.0006 0.0081 −0.0183 | 2.29 | 10.724 | 13 |
| 205 | Se 47 | −0.0200 0.0000 −0.0000 | 1.16 | 5.329 | 13 |
| 206 | Se 47 | 0.0028 −0.0198 0.0001 | 0.99 | 5.351 | 14 |
| 207 | Se 47 | 0.0006 0.0081 −0.0183 | 2.57 | 12.417 | 13 |
| 208 | Se 49 | −0.0200 0.0000 −0.0000 | 0.89 | 4.444 | 11 |
| 209 | Se 49 | 0.0028 −0.0198 0.0001 | 1.46 | 8.405 | 13 |
| 210 | Se 49 | 0.0006 0.0081 −0.0183 | 1.81 | 9.310 | 13 |
| 211 | Se 51 | −0.0200 0.0000 −0.0000 | 0.85 | 5.357 | 14 |
| 212 | Se 51 | 0.0028 −0.0198 0.0001 | 1.63 | 8.145 | 13 |
| 213 | Se 51 | 0.0006 0.0081 −0.0183 | 1.89 | 8.116 | 13 |
| 214 | Se 53 | −0.0200 0.0000 −0.0000 | 1.35 | 5.951 | 12 |
| 215 | Se 53 | 0.0028 −0.0198 0.0001 | 1.72 | 8.535 | 13 |
| 216 | Se 53 | 0.0006 0.0081 −0.0183 | 1.10 | 7.536 | 13 |
| 217 | Se 55 | −0.0200 0.0000 −0.0000 | 1.27 | 5.637 | 13 |
| 218 | Se 55 | 0.0028 −0.0198 0.0001 | 1.94 | 9.259 | 10 |
| 219 | Se 55 | 0.0006 0.0081 −0.0183 | 2.27 | 11.400 | 14 |
| 220 | Se 57 | −0.0200 0.0000 −0.0000 | 1.19 | 6.087 | 13 |
| 221 | Se 57 | 0.0028 −0.0198 0.0001 | 1.18 | 6.275 | 13 |
| 222 | Se 57 | 0.0006 0.0081 −0.0183 | 2.17 | 10.603 | 14 |
| 223 | Se 59 | −0.0200 0.0000 −0.0000 | 1.60 | 8.545 | 15 |
| 224 | Se 59 | 0.0028 −0.0198 0.0001 | 1.91 | 9.034 | 13 |
| 225 | Se 59 | 0.0006 0.0081 −0.0183 | 2.06 | 10.590 | 12 |
| 226 | Se 61 | −0.0200 0.0000 −0.0000 | 1.98 | 9.990 | 12 |
| 227 | Se 61 | 0.0028 −0.0198 0.0001 | 1.40 | 6.994 | 13 |
| 228 | Se 61 | 0.0006 0.0081 −0.0183 | 2.50 | 12.617 | 14 |
| 229 | Se 63 | −0.0200 0.0000 −0.0000 | 1.28 | 5.723 | 13 |
| 230 | Se 63 | 0.0028 −0.0198 0.0001 | 1.43 | 6.428 | 15 |
| 231 | Se 63 | 0.0006 0.0081 −0.0183 | 2.10 | 11.191 | 14 |
| 232 | Se 65 | −0.0200 0.0000 −0.0000 | 1.70 | 8.099 | 14 |
| 233 | Se 65 | 0.0028 −0.0198 0.0001 | 2.07 | 10.456 | 14 |
| 234 | Se 65 | 0.0006 0.0081 −0.0183 | 2.27 | 11.194 | 11 |
| 235 | Se 67 | −0.0200 0.0000 −0.0000 | 0.82 | 4.329 | 13 |
| 236 | Se 67 | 0.0028 −0.0198 0.0001 | 1.07 | 5.685 | 15 |
| 237 | Se 67 | 0.0006 0.0081 −0.0183 | 2.03 | 9.852 | 13 |
| 238 | Se 69 | −0.0200 0.0000 −0.0000 | 1.44 | 7.483 | 13 |
| 239 | Se 69 | 0.0028 −0.0198 0.0001 | 1.92 | 9.946 | 10 |
| 240 | Se 69 | 0.0006 0.0081 −0.0183 | 2.25 | 11.393 | 13 |
| 241 | Se 71 | −0.0200 0.0000 −0.0000 | 1.00 | 5.057 | 13 |
| 242 | Se 71 | 0.0028 −0.0198 0.0001 | 1.54 | 7.709 | 11 |
| 243 | Se 71 | 0.0006 0.0081 −0.0183 | 1.82 | 8.310 | 13 |
| 244 | Se 73 | −0.0200 0.0000 −0.0000 | 1.64 | 8.338 | 13 |
| 245 | Se 73 | 0.0028 −0.0198 0.0001 | 2.33 | 11.098 | 13 |
| 246 | Se 73 | 0.0006 0.0081 −0.0183 | 1.86 | 9.896 | 13 |
| 247 | Se 75 | −0.0200 0.0000 −0.0000 | 1.08 | 5.475 | 13 |
| 248 | Se 75 | 0.0028 −0.0198 0.0001 | 1.69 | 8.783 | 13 |
| 249 | Se 75 | 0.0006 0.0081 −0.0183 | 2.48 | 12.197 | 13 |
| 250 | Se 77 | −0.0200 0.0000 −0.0000 | 1.18 | 5.565 | 14 |
| 251 | Se 77 | 0.0028 −0.0198 0.0001 | 1.51 | 6.979 | 12 |
| 252 | Se 77 | 0.0006 0.0081 −0.0183 | 2.13 | 10.950 | 14 |
| 253 | Sn 79 | −0.0200 0.0000 −0.0000 | 1.68 | 7.865 | 14 |
| 254 | Sn 79 | 0.0028 −0.0198 0.0001 | 3.20 | 15.675 | 13 |
| 255 | Sn 79 | 0.0006 0.0081 −0.0183 | 2.65 | 13.181 | 14 |
| 256 | Sn 81 | −0.0200 0.0000 −0.0000 | 1.94 | 9.068 | 14 |
| 257 | Sn 81 | 0.0028 −0.0198 0.0001 | 2.73 | 13.296 | 13 |
| 258 | Sn 81 | 0.0006 0.0081 −0.0183 | 2.29 | 12.037 | 15 |
| 259 | Sn 83 | −0.0200 0.0000 −0.0000 | 1.97 | 9.317 | 10 |
| 260 | Sn 83 | 0.0028 −0.0198 0.0001 | 3.08 | 14.854 | 13 |
| 261 | Sn 83 | 0.0006 0.0081 −0.0183 | 2.41 | 12.591 | 14 |
| 262 | Sn 85 | −0.0200 0.0000 −0.0000 | 1.67 | 8.532 | 13 |
| 263 | Sn 85 | 0.0028 −0.0198 0.0001 | 2.89 | 14.213 | 12 |
| 264 | Sn 85 | 0.0006 0.0081 −0.0183 | 2.68 | 12.923 | 10 |
| 265 | Sn 87 | −0.0200 0.0000 −0.0000 | 1.81 | 9.112 | 13 |
| 266 | Sn 87 | 0.0028 −0.0198 0.0001 | 2.81 | 13.940 | 15 |
| 267 | Sn 87 | 0.0006 0.0081 −0.0183 | 2.52 | 12.226 | 13 |
| 268 | Sn 89 | −0.0200 0.0000 −0.0000 | 1.79 | 9.275 | 13 |
| 269 | Sn 89 | 0.0028 −0.0198 0.0001 | 2.70 | 13.404 | 12 |
| 270 | Sn 89 | 0.0006 0.0081 −0.0183 | 2.73 | 13.727 | 13 |

## The run that the report quotes

```
DAV:   7    -0.130795202722E+04    0.50562E-03   -0.10412E-03  6008   0.101E-01    0.395E-02
DAV:   8    -0.130795209124E+04   -0.64016E-04   -0.14971E-04  5840   0.651E-02    0.250E-02
DAV:   9    -0.130795200279E+04    0.88450E-04   -0.91878E-05  4960   0.239E-02    0.138E-02
DAV:  10    -0.130795203026E+04   -0.27468E-04   -0.78057E-06  3224   0.230E-02    0.896E-03
DAV:  11    -0.130795199063E+04    0.39625E-04   -0.18148E-05  3608   0.174E-02    0.688E-03
DAV:  12    -0.130795200342E+04   -0.12783E-04   -0.32031E-06  2800   0.188E-02    0.315E-03
DAV:  13    -0.130795200296E+04    0.45261E-06   -0.48794E-06  3040   0.117E-02
   1 F= -.13079520E+04 E0= -.13079520E+04  d E =-.737915E-25
```

```
  FREE ENERGIE OF THE ION-ELECTRON SYSTEM (eV)
  ---------------------------------------------------
  free  energy   TOTEN  =     -1307.95200296 eV

  energy  without entropy=    -1307.95200296  energy(sigma->0) =    -1307.95200296
 POSITION                                       TOTAL-FORCE (eV/Angst)
 -----------------------------------------------------------------------------------
      2.41208      1.34913      1.07027         0.001559     -0.002671      0.002116
      7.18802      1.34703      1.07100         0.000669     -0.002004      0.001781
      2.15410      1.58616      6.60258         0.281372     -0.111708     -0.209508
      6.93004      1.58405      6.60331        -0.029293      0.008274     -0.006293
     -0.24677      1.05821      7.74282         0.255782      0.202520     -0.032860
      4.52918      1.05611      7.74354        -0.029632     -0.001033      0.003439
      1.38929      2.62523      0.93262        -0.001387      0.004802     -0.002692
      6.16523      2.62312      0.93334        -0.000412      0.003847     -0.003171
      1.29139      5.15984      2.37108         0.001072     -0.007132     -0.002028
      6.06733      5.15773      2.37181         0.000937     -0.005939     -0.002136
      1.03291     10.21167     11.09501        -0.000176      0.001856      0.000361
      5.80885     10.20957     11.09574        -0.000149      0.002991     -0.000107
      3.33007      0.45660      6.79311         0.072282     -0.067219     -0.012064
      8.10602      0.45449      6.79383         0.072179      0.049916      0.040177
      0.97257      2.14872      7.55216        -0.750370     -0.049764      0.150646
      5.72851      2.14662      7.55288         0.032875     -0.006249     -0.005440
      3.48035      0.63066      0.05012        -0.001138      0.001849     -0.002759
      8.25630      0.62855      0.05084        -0.000241      0.001488     -0.002002
      3.20831     -2.46593     12.28757         0.000713     -0.004197     -0.003111
      7.98425     -2.46803     12.28829        -0.000296     -0.003663     -0.004169
     -1.17407      7.58200      3.46933         0.000764      0.003862      0.002766
      3.60188      7.57989      3.47005        -0.000349      0.003242      0.001440
     -1.18963     10.31425      4.50954        -0.002407     -0.001484     -0.003325
      3.58632     10.31215      4.51027        -0.000950      0.000780     -0.008390
      4.23891     -0.14005      4.78759        -0.001964      0.008865      0.002113
      9.01485     -0.14215      4.78832        -0.000122     -0.006745     -0.010637
      0.36985      3.12215      2.90885         0.001218      0.000291      0.007695
      5.14579      3.12004      2.90957         0.001330      0.000635      0.006759
      2.44654      5.76593      4.25469        -0.005112     -0.001537      0.000218
      7.22248      5.76382      4.25541        -0.004725     -0.003468      0.000208
      0.03974      3.98768      6.59908         0.041134     -0.041403      0.026292
      4.81568      3.98557      6.59980        -0.007727      0.000314     -0.006607
     -0.07386      8.46578      5.26570         0.011195     -0.008752      0.000704
      4.70208      8.46367      5.26642         0.011496     -0.007972      0.001888
      2.18302      6.70949      7.92767        -0.008753     -0.003491     -0.004179
      6.95897      6.70738      7.92839        -0.008520      0.002566     -0.003986
      2.54716     11.01536      6.41128        -0.012256     -0.008818      0.007903
      7.32310     11.01326      6.41201        -0.009712     -0.010664      0.005858
     -0.02094      9.63730      9.15748        -0.002947     -0.006669     -0.002499
      4.75501      9.63520      9.15820        -0.003227     -0.006584     -0.001990
      2.38334     -1.40438      7.70434        -0.002666      0.014782      0.007753
      7.15928     -1.40648      7.70507        -0.004903     -0.005420      0.004908
     -0.41548     -3.29818     10.49643         0.003059      0.003606     -0.002484
      4.36047     -3.30029     10.49715         0.003676      0.004054     -0.002963
      2.13951     -0.66736     11.38252        -0.002993     -0.001865      0.005960
      6.91545     -0.66947     11.38324        -0.002427     -0.001025      0.005975
      1.87504      2.62787      9.57061         0.046056     -0.001269      0.058049
      6.65098      2.62576      9.57133        -0.002753     -0.004215      0.005572
     -0.29031      2.24911     12.56784         0.000069     -0.010757     -0.008877
      4.48564      2.24700     12.56856         0.000650     -0.009452     -0.008053
     -0.21641      5.46341     10.71455        -0.010626     -0.001219      0.019225
      4.55953      5.46130     10.71527        -0.010700     -0.005320      0.014810
      1.91335      4.96716     13.96831         0.006502      0.003779     -0.021730
      6.68929      4.96505     13.96903         0.006918      0.003224     -0.022013
      2.07184      8.40314     12.00692         0.007060      0.006153      0.004519
      6.84778      8.40103     12.00764         0.007248      0.005300      0.004751
     -0.12982      7.71576     14.85408        -0.000091     -0.002977     -0.000260
      4.64613      7.71365     14.85480        -0.000822     -0.003113     -0.000444
      2.05021     -4.33384     12.92985        -0.005689      0.004312     -0.000020
      6.82615     -4.33595     12.93057        -0.005757      0.003753      0.000145
     -0.48701     -5.15080     15.86337        -0.000539      0.000534     -0.002798
      4.28894     -5.15290     15.86409        -0.000484      0.000518     -0.002344
     -0.48524     -1.91382     14.21517         0.006806      0.007174     -0.002679
      4.29071     -1.91593     14.21590         0.005921      0.006836     -0.002815
      2.43771      4.59777      0.48390         0.004169      0.000819      0.001043
      7.21365      4.59566      0.48462         0.003808      0.000525      0.001566
      1.93628      0.86892     15.61213        -0.002930     -0.004540      0.003792
      6.71222      0.86681     15.61286        -0.002248     -0.003968      0.003596
      0.04768      6.94254      1.64290        -0.002876     -0.001683     -0.003288
      4.82362      6.94043      1.64362        -0.002360     -0.001388     -0.003686
      0.03650     11.25579      0.06409         0.000978     -0.001048      0.010197
      4.81245     11.25369      0.06481         0.000464     -0.000860      0.010146
      2.44996      9.41373      2.74487        -0.001996      0.006175     -0.004207
      7.22590      9.41162      2.74559        -0.002052      0.007235     -0.004629
      2.32871     14.39589      1.23529        -0.001028     -0.003916      0.002402
      7.10466     14.39379      1.23601        -0.000610     -0.004032      0.002464
     -0.14549     12.09307      3.53047         0.004073      0.008549     -0.002170
      4.63045     12.09097      3.53119         0.001598      0.005533     -0.001566
      3.35239     -2.39592      5.57417         0.006473     -0.001891     -0.000779
      8.12833     -2.39803      5.57489         0.006110      0.012072      0.004712
     -1.42984      4.55609      8.65495         0.020453     -0.012053     -0.020087
      3.34610      4.55398      8.65567         0.020296      0.024230     -0.003153
     -1.36959      7.61701      9.97311         0.005857      0.005234     -0.004507
      3.40636      7.61491      9.97384         0.006300      0.009486     -0.002767
     -1.57443      2.88532     14.68478        -0.001887      0.002766      0.007589
      3.20151      2.88322     14.68550        -0.001189      0.001780      0.007364
     -1.64615      5.97137     15.97308        -0.002218      0.002698      0.005808
      3.12980      5.96926     15.97380        -0.000894      0.001817      0.005439
      0.83173      0.13156     13.43565        -0.003642      0.000220     -0.000099
      5.60767      0.12945     13.43638        -0.002872     -0.000087     -0.001777
 -----------------------------------------------------------------------------------
    total drift:                                0.006538      0.002652      0.000046
```

## Frequencies at the wave vectors that the supercell holds, in THz

(0.500, 0.000, 0.000): 1.05 1.08 1.13 1.19 1.23 1.26 1.29 1.32 1.37 1.38 1.44 1.45 1.47 1.53 1.56 1.59 1.66 1.68 1.70 1.74 1.76 1.79 1.83 1.89 1.94 1.95 2.01 2.04 2.10 2.15 2.16 2.20 2.22 2.33 2.38 2.43 2.49 2.54 2.58 2.63 2.71 2.73 2.79 2.83 2.86 2.96 3.01 3.08 3.15 3.20 3.24 3.26 3.38 3.45 3.52 3.67 3.75 3.99 4.05 4.10 4.18 4.28 4.28 4.36 4.82 4.92 5.09 5.13 5.28 5.35 5.41 5.76 5.80 5.89 6.02 6.05 6.11 6.15 6.23 6.27 6.39 6.42 6.43 6.54 6.71 6.72 6.74 6.80 6.89 6.90 6.94 7.06 7.07 7.19 7.20 7.37 7.44 7.57 7.59 7.72 7.76 8.41 8.90 8.95 9.06 9.51 10.57 10.63 10.73 11.34 11.35 11.50 11.54 11.92 12.15 12.19 12.62 12.80 12.91 13.31 13.69 13.82 13.85 14.19 14.29 14.46 14.47 14.52 14.79 20.57 20.68 20.84 29.21 29.72 30.38

Further known sources of error: the phonons' missing dipole–dipole term.
